# Adsorption by DFT for SiNi: In2Ni3Si3

Its self-consistent runs, the preliminary ones and those for corrections included. Energies and band edges depend on the program, functional, cutoff and k-points. A gap that is reported also takes in k-points off these meshes. This build of our DFT code has its own zero of energy, so its totals and levels can't be compared with an earlier build's, and its gaps can differ too
| Program | Functional | Cutoff (eV) | Cell | Å³/atom | k-points | Energy (eV) | Band edges on its mesh (eV) | Pressure (GPa) | Largest force (eV/Å) |
| --- | --- | --- | --- | --- | --- | --- | --- | --- | --- |
| Our DFT code | r2scan+rvv10 | 500 | Ni4Si4 | 11.814 | 24 | −53.77561 |  | 0.174 | 0.0459 |
| Our DFT code | r2scan+rvv10 | 500 | Ni4Si4 | 11.815 | 81 | −53.79839 |  | 0.010 | 0.0033 |
| Our DFT code | r2scan+rvv10 | 500 | Ni4Si4 | 11.815 | 168 | −53.79015 |  | 0.018 | 0.0036 |
| Our DFT code | r2scan+rvv10 | 500 | Si12Ni12 | 29.721 | 20 | −153.28341 |  | 0.117 | 0.0054 |
| Our DFT code | r2scan+rvv10 | 500 | Si12Ni12H1 | 28.532 | 7 | −169.77039 |  | 0.177 | 0.2777 |
| Our DFT code | r2scan+rvv10 | 500 | Si12Ni12H1 | 28.532 | 11 | −169.86506 |  | 0.119 | 0.2667 |
| Our DFT code | r2scan+rvv10 | 500 | Si12Ni12H1 | 28.532 | 29 | −169.84027 |  | 0.129 | 0.2648 |
| Our DFT code | r2scan+rvv10 | 500 | Si12Ni12 | 29.721 | 20 | −153.26405 |  | 0.122 | 0.0098 |
| Our DFT code | r2scan+rvv10 | 500 | Si12Ni12C1O1 | 27.434 | 7 | −169.75470 |  | 0.066 | 0.3259 |
| Our DFT code | r2scan+rvv10 | 500 | Si12Ni12C1O1 | 27.434 | 7 | −169.54347 |  | 0.214 | 0.2874 |
| Our DFT code | r2scan+rvv10 | 500 | Si12Ni12C1O1 | 27.434 | 7 | −169.62990 |  | 0.177 | 0.3971 |
| Our DFT code | r2scan+rvv10 | 500 | Si12Ni12C1O1 | 27.434 | 11 | −169.84942 |  | 0.349 | 0.2779 |
| Our DFT code | r2scan+rvv10 | 500 | Si12Ni12C1O1 | 27.434 | 11 | −169.72838 |  | 0.269 | 0.1209 |
| Our DFT code | r2scan+rvv10 | 500 | Si12Ni12C1O1 | 27.434 | 29 | −169.83759 |  | 0.356 | 0.2739 |
| Our DFT code | r2scan+rvv10 | 500 | H2 | 975.000 | 1 | −31.79990 | −10.7817 0.1173 | 0.000 | 0.0065 |
| Our DFT code | r2scan+rvv10 | 500 | O1C1 | 975.000 | 1 | −15.62293 | −9.4249 −1.6062 | 0.000 | 0.0044 |
